# Inelastic neutron scattering: Cs5K5Rb6Tl5Au6Cl18F9, polymorph S7

The nominal charges in Cs5K5Rb6Tl5Au6Cl18F9 are Cs +1, K +1, Rb +1, Tl +1, Au +1, Cl -1 and F -1.

Inelastic neutron scattering of polymorph S7: peaks of a powder's coherent one-phonon spectrum at 20 K, from the learned potential's phonons, averaged over Q from 2 to 10 1/Å
A peak is a bin, 0.58 meV wide, that stands over three combined standard errors above the dip between it and any higher one. The search starts after the first bin that lies wholly above 0.1 THz, and at most the ten highest are listed.
| Energy (meV) | THz | S (fm² per meV and atom) | Standard error of S over ten batches of directions |
| --- | --- | --- | --- |
| 2.0 | 0.49 | 1.0560 | ±0.0206 |
| 9.6 | 2.32 | 0.3851 | ±0.0066 |
| 10.8 | 2.61 | 0.3135 | ±0.0043 |
| 11.9 | 2.89 | 0.3003 | ±0.0032 |
| 14.9 | 3.59 | 0.3217 | ±0.0039 |
| 20.7 | 5.00 | 0.1004 | ±0.0011 |
| 25.3 | 6.13 | 0.0674 | ±0.0010 |
| 30.0 | 7.25 | 0.0520 | ±0.0007 |
| 39.9 | 9.65 | 0.0821 | ±0.0012 |
| 42.8 | 10.35 | 0.0709 | ±0.0012 |

Limits and warnings
The bars cover the sampling alone. Incoherent scattering, absorption, scattering by several phonons and the modes' widths are left out, as is which Q and E an instrument can reach.
In S7 46% of the rms force at 300 K isn't harmonic, so its values at that temperature and above are rough.
No separate long-range electric term is added to the phonons, so the splitting of longitudinal from transverse optical modes is missing at Γ and rough near it.

Wall time and hardware
The phonons, the pair distributions and the neutron spectra together, in the learned potential, for S7 (54 atoms in the cell): 59 s on one H100 and 20 CPU cores, both shared with up to five other calculations.
